# The study of a defect for S1: Zn3Ag2As2O9

Its self-consistent runs, the preliminary ones and those for corrections included. Energies and band edges depend on the cutoff and k-points, and different programs and functionals share no zero. A gap that is reported also takes in k-points off these meshes
| Program | Functional | Cutoff (eV) | Cell | Å³/atom | k-points | Energy (eV) | Band edges on its mesh (eV) | Pressure (GPa) | Largest force (eV/Å) |
| --- | --- | --- | --- | --- | --- | --- | --- | --- | --- |
| Our DFT code | r2scan+rvv10 | 500 | Ag2Zn3As2O9 | 12.565 | 26 | −40016.07529 | 7.8529 9.1624 | −0.477 | 0.0704 |
| Our DFT code | r2scan+rvv10 | 500 | Ag2Zn3As2O9 | 12.529 | 26 | −40016.07672 | 7.8849 9.2170 | 0.007 | 0.0118 |
| Our DFT code | r2scan+rvv10 | 500 | Ag2Zn3As2O9 | 12.529 | 123 | −40016.07728 | 7.8927 9.2170 | 0.008 | 0.0116 |
| Our DFT code | r2scan (the frozen core as stored) | 500 | Ag2Zn3As2O9 | 12.529 | 26 | −40027.95004 | 7.8970 9.2791 | 1.328 | 0.0686 |
| Our DFT code | r2scan (the frozen core as stored) | 500 | Ag2Zn3As2O9 | 12.529 | 123 | −40027.95056 | 7.9050 9.2791 | 1.329 | 0.0684 |
| Our DFT code | r2scan (the frozen core as stored) | 500 | Ag2Zn3As2O9 | 12.529 | 123 | −40027.95056 | 7.9050 9.2791 |  |  |
| Our DFT code | hse06 (the frozen core as stored) | 500 | Ag2Zn3As2O9 | 12.529 | 51 | −39959.73554 | 7.0358 9.6452 |  |  |
| Our DFT code | r2scan (the frozen core as stored) | 500 | Ag2Zn3As2O9 | 12.529 | 51 | −40027.95053 | 7.9087 9.2791 | 1.329 | 0.0685 |
| VASP | r2scan | 420 | Ag2Zn3As2O9 | 12.529 | 51 | −172.71157 |  | 0.366 | 0.3017 |
| VASP | r2scan+rvv10 | 420 | Ag2Zn3As2O9 | 12.529 | 51 | −169.08613 |  | −0.870 | 0.3647 |
| Our DFT code | r2scan | 500 | Ag2Zn3As2O9 | 12.529 | 26 | −40027.93744 | 7.9003 9.2817 | 1.379 | 0.0588 |
| Our DFT code | r2scan | 500 | Ag2Zn3As2O9 | 12.529 | 123 | −40027.93797 | 7.9083 9.2816 | 1.380 | 0.0587 |
| Our DFT code | r2scan | 500 | Ag2Zn3As2O9 | 12.529 | 26 | −40027.93744 | 7.9003 9.2817 |  |  |
| Our DFT code | r2scan | 500 | Ag2Zn3As2O9 | 12.529 | 62 | −40027.93794 | 7.9119 9.2816 |  |  |
| VASP | r2scan+rvv10 | 420 | Ag1 | 17.278 | 104 | −21.03347 |  | −1.804 | 0.0000 |
| VASP | r2scan+rvv10 | 420 | As2 | 28.398 | 133 | −29.14226 |  | −0.436 | 0.1242 |
| VASP | r2scan+rvv10 | 420 | Zn2 | 14.347 | 150 | −17.13515 |  | −1.587 | 0.0000 |
| Our DFT code | r2scan+rvv10 (spin) | 500 | Ag6As2O8 | 14.515 | 8 | −59877.23218 | 9.5533 9.6746 | −1.898 | 0.0062 |
| Our DFT code | r2scan+rvv10 | 500 | Ag6As2O8 | 14.198 | 8 | −59877.26253 | 9.9725 10.0735 | 0.049 | 0.0112 |
| Our DFT code | r2scan+rvv10 | 500 | Ag6As2O8 | 14.198 | 19 | −59877.26353 | 10.0560 10.0736 | 0.048 | 0.0103 |
| Our DFT code | r2scan+rvv10 (spin) | 420 | Ag6As2O8 | 14.198 | 10 | −59877.19952 | 10.0243 10.0734 | 0.056 | 0.0141 |
| Our DFT code | r2scan+rvv10 | 420 | Ag6As2O8 | 14.198 | 10 | −59877.19952 | 10.0242 10.0735 | 0.052 | 0.0136 |
| Our DFT code | r2scan+rvv10 (spin) | 420 | Ag6As2O8 | 14.198 | 23 | −59877.19952 | 10.0242 10.0735 | 0.052 | 0.0138 |
| Our DFT code | r2scan+rvv10 (spin) | 420 | Ag12As4O16 | 14.198 | 14 | −119754.40049 | 10.0560 10.0735 | 0.055 | 0.0142 |
| Our DFT code | r2scan+rvv10 | 420 | Ag6As2O8 | 14.198 | 14 | −59877.20024 | 10.0560 10.0735 | 0.051 | 0.0137 |
| Our DFT code | r2scan+rvv10 | 500 | Ag6As2O8 | 14.198 | 28 | −59877.26369 | 10.0563 10.0737 | 0.046 | 0.0092 |
| Our DFT code | r2scan+rvv10 (spin) | 500 | Zn14As4O24 | 10.657 | 8 | −79640.60288 | 8.8023 10.1511 | −1.476 | 0.1152 |
| Our DFT code | r2scan+rvv10 | 500 | Zn14As4O24 | 10.573 | 6 | −79640.62470 | 8.9595 10.3223 | −0.023 | 0.0276 |
| Our DFT code | r2scan+rvv10 | 500 | Zn14As4O24 | 10.573 | 24 | −79640.62704 | 8.9592 10.3222 | −0.019 | 0.0275 |
| Our DFT code | r2scan+rvv10 (spin) | 500 | Zn12As8O32 | 12.396 | 8 | −96983.20724 | 5.4287 8.1478 | −2.030 | 0.1390 |
| Our DFT code | r2scan+rvv10 | 500 | Zn12As8O32 | 12.121 | 6 | −96983.34261 | 5.7460 8.5353 | −0.020 | 0.0373 |
| Our DFT code | r2scan+rvv10 | 500 | Zn12As8O32 | 12.121 | 25 | −96983.34336 | 5.7597 8.5353 | −0.019 | 0.0371 |
| Our DFT code | r2scan+rvv10 (spin) | 500 | As2Ag6O8 | 14.732 | 18 | −59877.33686 | 9.4311 9.8182 | −1.884 | 0.0991 |
| Our DFT code | r2scan+rvv10 | 500 | As2Ag6O8 | 14.359 | 18 | −59877.38130 | 9.8921 10.2767 | 0.066 | 0.0362 |
| Our DFT code | r2scan+rvv10 | 500 | As2Ag6O8 | 14.359 | 60 | −59877.38139 | 9.9520 10.2766 | 0.066 | 0.0361 |
| Our DFT code | r2scan+rvv10 | 500 | As2Ag6O8 | 14.359 | 57 | −59877.38138 | 9.9369 10.2766 | 0.066 | 0.0361 |

Its other runs
| Program | Run | Functional | Cutoff or basis | Atoms | k-mesh | Charge | Energy (eV) | Levels round the gap (eV) |
| --- | --- | --- | --- | --- | --- | --- | --- | --- |
| VASP | supercell | pbesol | 300 eV | 80 | one point |  | −427.16801 | 3.063 3.070 4.432 5.490 |
| VASP | supercell | pbesol | 300 eV | 79 | one point | -1 | −420.48348 | 2.793 2.820 4.280 5.312 |
| VASP | supercell | pbesol | 300 eV | 79 | one point | -1 | −420.43738 | 2.808 2.847 4.288 5.318 |
| VASP | supercell | pbesol | 300 eV | 79 | one point | -1 | −420.35215 | 2.827 2.934 4.297 5.341 |
| VASP | supercell | pbesol | 300 eV | 79 | one point | -1 | −420.46724 | 2.827 2.944 4.279 5.301 |
| VASP | supercell | pbesol | 300 eV | 79 | one point | -1 | −420.43477 | 2.814 2.848 4.288 5.318 |
| VASP | supercell | pbesol | 300 eV | 79 | one point | -1 | −420.45932 | 2.828 2.937 4.279 5.300 |
| VASP | supercell | pbesol | 300 eV | 79 | one point | +1 | −426.09018 | 2.697 2.726 2.772 4.295 |
| VASP | supercell | pbesol | 300 eV | 79 | one point | +1 | −426.05515 | 2.715 2.741 2.783 4.296 |
| VASP | supercell | pbesol | 300 eV | 79 | one point | +1 | −426.08774 | 2.711 2.734 2.781 4.299 |
| VASP | supercell | pbesol | 300 eV | 79 | one point |  | −423.32428 | 2.705 2.748 4.284 5.316; 2.793 2.820 2.850 4.295 |
| VASP | supercell | pbesol | 300 eV | 79 | one point |  | −423.32613 | 2.713 2.753 4.285 5.318; 2.795 2.821 2.854 4.296 |
| VASP | supercell | r2scan+rvv10 | 420 eV | 80 | one point |  | −845.50075 | 2.439 2.441 4.497 5.582 |
| VASP | supercell | r2scan+rvv10 | 420 eV | 79 | one point | -1 | −821.04294 | 2.164 2.201 4.347 5.400 |
| VASP | supercell distorted for a carrier | pbesol | 300 eV | 79 | one point | -1 | −420.04628 | 2.893 3.738 4.282 5.292 |
| VASP | supercell distorted for a carrier | pbesol | 300 eV | 79 | one point | -1 | −420.02562 | 2.879 3.766 4.277 5.321 |
| VASP | supercell distorted for a carrier | pbesol | 300 eV | 79 | one point | -1 | −420.11700 | 2.841 3.309 4.263 5.255 |
| VASP | supercell distorted for a carrier | pbesol | 300 eV | 79 | one point | -1 | −420.14613 | 2.823 3.179 4.264 5.297 |
| VASP | supercell distorted for a carrier | pbesol | 300 eV | 79 | one point | -1 | −420.09428 | 2.808 3.332 4.262 5.252 |
| VASP | supercell distorted for a carrier | r2scan+rvv10 | 420 eV | 79 | one point | -1 | −820.40863 | 2.460 3.462 4.338 5.400 |
| VASP | supercell | pbesol | 300 eV | 79 | one point | -1 | −420.48664 | 2.795 2.833 4.281 5.307 |
